# HSE06 under pressure for S420: KV12Ag2Au9O36

Its self-consistent runs, the preliminary ones and those for corrections included. Energies and band edges depend on the cutoff and k-points, and different programs and functionals share no zero. A gap that is reported also takes in k-points off these meshes
| Program | Functional | Cutoff (eV) | Cell | Å³/atom | k-points | Energy (eV) | Band edges on its mesh (eV) | Pressure (GPa) | Largest force (eV/Å) |
| --- | --- | --- | --- | --- | --- | --- | --- | --- | --- |
| Our DFT code | r2scan+rvv10 | 500 | K1Ag2Au9V12O36 | 15.274 | 31 | −190657.42096 | 6.8061 8.1388 | 0.000 | 0.0018 |
| Our DFT code | r2scan+rvv10 | 500 | K1Ag2Au9V12O36 | 15.428 | 31 | −190657.41102 | 6.6495 8.0044 | −0.309 | 0.0008 |
| Our DFT code | r2scan+rvv10 | 500 | K1Ag2Au9V12O36 | 15.428 | 31 | −190657.40555 | 6.6601 7.9964 | −0.452 | 0.0006 |
| Our DFT code | r2scan+rvv10 | 500 | K1Ag2Au9V12O36 | 15.428 | 31 | −190657.40570 | 6.6597 8.0013 | −0.441 | 0.0016 |
| Our DFT code | r2scan+rvv10 | 500 | K1Ag2Au9V12O36 | 15.274 | 31 | −190657.39379 | 6.8247 8.1214 | −0.024 | 0.0014 |
| Our DFT code | r2scan+rvv10 | 500 | K1Ag2Au9V12O36 | 15.274 | 31 | −190657.41658 | 6.8072 8.1393 | −0.004 | 0.0017 |
| Our DFT code | r2scan+rvv10 | 500 | K1Ag2Au9V12O36 | 15.274 | 31 | −190657.41605 | 6.8143 8.1382 | 0.001 | 0.0015 |
| Our DFT code | r2scan+rvv10 | 500 | K1Ag2Au9V12O36 | 14.972 | 31 | −190657.38547 | 7.1234 8.4006 | 0.681 | 0.0010 |
| Our DFT code | r2scan+rvv10 | 500 | K1Ag2Au9V12O36 | 15.583 | 31 | −190657.38343 | 6.4934 7.8725 | −0.614 | 0.0019 |
| Our DFT code | r2scan+rvv10 | 500 | K1Ag2Au9V12O36 | 14.972 | 31 | −190657.38571 | 7.1244 8.4000 | 0.671 | 0.0011 |
| Our DFT code | r2scan+rvv10 | 500 | K1Ag2Au9V12O36 | 15.583 | 31 | −190657.38326 | 6.4925 7.8731 | −0.606 | 0.0023 |
| Our DFT code | hse06 | 500 | K1Ag2Au9V12O36 | 15.274 | 4 | −190457.12647 | 6.4547 8.5877 |  |  |
| Our DFT code | r2scan+rvv10 | 500 | K1Ag2Au9V12O36 | 14.972 | 7 | −190657.38578 | 7.0933 8.3961 |  |  |
| Our DFT code | r2scan+rvv10 | 500 | K1Ag2Au9V12O36 | 15.274 | 7 | −190657.42105 | 6.8010 8.1348 |  |  |
| Our DFT code | r2scan+rvv10 | 500 | K1Ag2Au9V12O36 | 15.583 | 7 | −190657.38328 | 6.4833 7.8679 |  |  |
| Our DFT code | hse06 | 500 | K1Ag2Au9V12O36 | 14.972 | 4 | −190456.75974 | 6.8034 8.8565 |  |  |
| Our DFT code | hse06 | 500 | K1Ag2Au9V12O36 | 15.274 | 4 | −190457.14464 | 6.4691 8.5959 |  |  |
| Our DFT code | hse06 | 500 | K1Ag2Au9V12O36 | 15.583 | 4 | −190457.45343 | 6.1436 8.3399 |  |  |
